# Thermodynamic integration for Yb: Yb8Sm4Eu15

Its self-consistent runs, the preliminary ones and those for corrections included. Energies and band edges depend on the program, functional, cutoff and k-points. VASP's pressures are less well converged than its energies
| Program | Functional | Cutoff (eV) | Cell | Å³/atom | k-points | Energy (eV) | Pressure (GPa) | Largest force (eV/Å) |
| --- | --- | --- | --- | --- | --- | --- | --- | --- |
| VASP | r2scan+rvv10 | 600 | Yb2 | 33.365 | 64 | −69.36364 | 0.335 | 0.0000 |
| VASP | r2scan+rvv10 | 600 | Yb16 | 35.049 | 26 | −550.81316 | −0.047 | 1.3856 |
| VASP | r2scan+rvv10 | 600 | Yb16 | 32.988 | 23 | −554.27153 | 0.457 | 0.7736 |
| VASP | r2scan+rvv10 | 600 | Yb24 | 34.730 | 14 | −824.56363 | 0.806 | 2.5203 |
| VASP | r2scan+rvv10 | 600 | Yb24 | 33.905 | 13 | −828.32331 | −0.287 | 1.8854 |
| VASP | r2scan+rvv10 | 600 | Yb16 | 35.572 | 23 | −553.17470 | −0.627 | 1.1700 |
| VASP | r2scan+rvv10 | 600 | Yb24 | 35.423 | 14 | −827.73168 | 0.385 | 1.2619 |
| VASP | r2scan+rvv10 | 600 | Yb24 | 34.199 | 13 | −829.02007 | 0.184 | 1.4573 |
| VASP | r2scan+rvv10 | 600 | Yb16 | 36.113 | 26 | −550.53220 | 1.134 | 2.1589 |
| VASP | r2scan+rvv10 | 600 | Yb16 | 34.465 | 23 | −553.39123 | 0.498 | 1.3068 |
| VASP | r2scan+rvv10 | 600 | Yb24 | 33.919 | 14 | −831.17321 | 0.211 | 0.8699 |
| VASP | r2scan+rvv10 | 600 | Yb24 | 33.671 | 13 | −829.52978 | 0.445 | 1.4955 |
| VASP | r2scan+rvv10 | 600 | Yb16 | 33.323 | 26 | −553.70320 | 0.507 | 1.3416 |
| VASP | r2scan+rvv10 | 600 | Yb16 | 36.476 | 23 | −547.23424 | 0.503 | 2.3404 |
| VASP | r2scan+rvv10 | 600 | Yb24 | 35.330 | 14 | −829.95236 | −0.200 | 1.4943 |
| VASP | r2scan+rvv10 | 600 | Yb24 | 37.125 | 13 | −825.16866 | −0.437 | 1.7983 |
| VASP | r2scan+rvv10 | 600 | Yb16 | 38.183 | 26 | −549.94695 | −0.584 | 1.7793 |
| VASP | r2scan+rvv10 | 600 | Yb16 | 36.133 | 23 | −549.67465 | 0.251 | 2.0997 |
